# Tests for magnetic moments: Cs3K4Hg9Au2Cl27

The nominal charges in Cs3K4Hg9Au2Cl27 are Cs +1, K +1, Hg +2, Au +1 and Cl -1.

Our DFT code, spin-polarised r²SCAN, polymorph S2, seeded moments: parallel (some lines and columns)
Crystal: 45 atoms, lattice volume = 1304.543 Å³
Starting moments: Σ|m| = 45 μB on 45 of 45 sites
SCF iter   1: F=-203290.652863 eV  dr2=4.53e1  M=0.500 μB ∫|m|=4.592 μB
SCF iter   2: F=-203309.091249 eV  dr2=1.43e1  M=0.000 μB ∫|m|=3.194 μB
SCF iter   9: F=-203315.129242 eV  dr2=2.39e-4  M=0.000 μB ∫|m|=0.211 μB
SCF iter  17: F=-203315.130241 eV  dr2=5.77e-10  M=0.000 μB ∫|m|=0.000 μB
SCF converged after 17 iterations
Magnetization: 0.0000 μB (235.0000 up, 235.0000 down)
Absolute magnetization: 0.0001 μB (∫|ρ↑−ρ↓|, with the PAW one-centre terms)
E sigma→0 (E₀):  -203315.130241 eV

Our DFT code, spin-polarised r²SCAN, polymorph S2, seeded moments: opposed 1 (some lines and columns)
Crystal: 45 atoms, lattice volume = 1304.543 Å³
Starting moments: Σ|m| = 45 μB on 45 of 45 sites
SCF iter   1: F=-203291.665833 eV  dr2=4.39e1  M=0.000 μB ∫|m|=5.348 μB
SCF iter   2: F=-203308.683382 eV  dr2=1.44e1  M=0.000 μB ∫|m|=3.960 μB
SCF iter   9: F=-203315.128996 eV  dr2=1.21e-4  M=0.000 μB ∫|m|=0.221 μB
SCF iter  17: F=-203315.130241 eV  dr2=5.12e-10  M=0.000 μB ∫|m|=0.000 μB
SCF converged after 17 iterations
Magnetization: 0.0000 μB (235.0000 up, 235.0000 down)
Absolute magnetization: 0.0001 μB (∫|ρ↑−ρ↓|, with the PAW one-centre terms)
E sigma→0 (E₀):  -203315.130241 eV

Our DFT code, spin-polarised r²SCAN, polymorph S2, seeded moments: opposed 2 (some lines and columns)
Crystal: 45 atoms, lattice volume = 1304.543 Å³
Starting moments: Σ|m| = 45 μB on 45 of 45 sites
SCF iter   1: F=-203291.451567 eV  dr2=4.42e1  M=0.000 μB ∫|m|=5.258 μB
SCF iter   2: F=-203308.714702 eV  dr2=1.44e1  M=0.000 μB ∫|m|=3.833 μB
SCF iter   9: F=-203315.128921 eV  dr2=1.16e-4  M=0.000 μB ∫|m|=0.229 μB
SCF iter  17: F=-203315.130241 eV  dr2=5.22e-10  M=0.000 μB ∫|m|=0.000 μB
SCF converged after 17 iterations
Magnetization: 0.0000 μB (235.0000 up, 235.0000 down)
Absolute magnetization: 0.0001 μB (∫|ρ↑−ρ↓|, with the PAW one-centre terms)
E sigma→0 (E₀):  -203315.130241 eV

Our DFT code, spin-polarised r²SCAN, polymorph S5 (state S14), seeded moments: parallel (some lines and columns)
Crystal: 45 atoms, lattice volume = 1300.288 Å³
Starting moments: Σ|m| = 45 μB on 45 of 45 sites
SCF iter   1: F=-203293.478744 eV  dr2=4.22e1  M=0.044 μB ∫|m|=4.457 μB
SCF iter   2: F=-203308.867215 eV  dr2=1.44e1  M=0.000 μB ∫|m|=3.199 μB
SCF iter   9: F=-203315.045063 eV  dr2=1.31e-4  M=0.000 μB ∫|m|=0.209 μB
SCF iter  17: F=-203315.046008 eV  dr2=6.73e-10  M=0.000 μB ∫|m|=0.000 μB
SCF converged after 17 iterations
Magnetization: 0.0000 μB (235.0000 up, 235.0000 down)
Absolute magnetization: 0.0001 μB (∫|ρ↑−ρ↓|, with the PAW one-centre terms)
E sigma→0 (E₀):  -203315.046008 eV

Our DFT code, spin-polarised r²SCAN, polymorph S5 (state S14), seeded moments: opposed 1 (some lines and columns)
Crystal: 45 atoms, lattice volume = 1300.288 Å³
Starting moments: Σ|m| = 45 μB on 45 of 45 sites
SCF iter   1: F=-203292.377891 eV  dr2=4.28e1  M=0.000 μB ∫|m|=5.295 μB
SCF iter   2: F=-203308.612807 eV  dr2=1.43e1  M=0.000 μB ∫|m|=3.934 μB
SCF iter   9: F=-203315.044628 eV  dr2=1.33e-4  M=0.000 μB ∫|m|=0.230 μB
SCF iter  17: F=-203315.046008 eV  dr2=4.98e-10  M=0.000 μB ∫|m|=0.000 μB
SCF converged after 17 iterations
Magnetization: 0.0000 μB (235.0000 up, 235.0000 down)
Absolute magnetization: 0.0001 μB (∫|ρ↑−ρ↓|, with the PAW one-centre terms)
E sigma→0 (E₀):  -203315.046008 eV

Our DFT code, spin-polarised r²SCAN, polymorph S5 (state S14), seeded moments: opposed 2 (some lines and columns)
Crystal: 45 atoms, lattice volume = 1300.288 Å³
Starting moments: Σ|m| = 45 μB on 45 of 45 sites
SCF iter   1: F=-203292.206679 eV  dr2=4.30e1  M=0.000 μB ∫|m|=5.248 μB
SCF iter   2: F=-203308.666111 eV  dr2=1.43e1  M=0.000 μB ∫|m|=3.853 μB
SCF iter   9: F=-203315.044560 eV  dr2=1.26e-4  M=0.000 μB ∫|m|=0.238 μB
SCF iter  17: F=-203315.046008 eV  dr2=4.40e-10  M=0.000 μB ∫|m|=0.000 μB
SCF converged after 17 iterations
Magnetization: 0.0000 μB (235.0000 up, 235.0000 down)
Absolute magnetization: 0.0000 μB (∫|ρ↑−ρ↓|, with the PAW one-centre terms)
E sigma→0 (E₀):  -203315.046008 eV

Our DFT code, spin-polarised r²SCAN, polymorph S10, seeded moments: parallel (some lines and columns)
Crystal: 45 atoms, lattice volume = 1306.306 Å³
Starting moments: Σ|m| = 45 μB on 45 of 45 sites
SCF iter   1: F=-203291.757163 eV  dr2=4.41e1  M=0.312 μB ∫|m|=4.528 μB
SCF iter   2: F=-203308.909775 eV  dr2=1.44e1  M=0.000 μB ∫|m|=3.209 μB
SCF iter   9: F=-203315.087260 eV  dr2=2.26e-4  M=0.000 μB ∫|m|=0.210 μB
SCF iter  17: F=-203315.088245 eV  dr2=6.74e-10  M=0.000 μB ∫|m|=0.000 μB
SCF converged after 17 iterations
Magnetization: 0.0000 μB (235.0000 up, 235.0000 down)
Absolute magnetization: 0.0001 μB (∫|ρ↑−ρ↓|, with the PAW one-centre terms)
E sigma→0 (E₀):  -203315.088245 eV

Our DFT code, spin-polarised r²SCAN, polymorph S10, seeded moments: opposed 1 (some lines and columns)
Crystal: 45 atoms, lattice volume = 1306.306 Å³
Starting moments: Σ|m| = 45 μB on 45 of 45 sites
SCF iter   1: F=-203291.707762 eV  dr2=4.38e1  M=0.000 μB ∫|m|=5.308 μB
SCF iter   2: F=-203308.548052 eV  dr2=1.45e1  M=0.000 μB ∫|m|=3.942 μB
SCF iter   9: F=-203315.086867 eV  dr2=1.26e-4  M=0.000 μB ∫|m|=0.230 μB
SCF iter  17: F=-203315.088245 eV  dr2=4.58e-10  M=0.000 μB ∫|m|=0.000 μB
SCF converged after 17 iterations
Magnetization: 0.0000 μB (235.0000 up, 235.0000 down)
Absolute magnetization: 0.0001 μB (∫|ρ↑−ρ↓|, with the PAW one-centre terms)
E sigma→0 (E₀):  -203315.088245 eV

Our DFT code, spin-polarised r²SCAN, polymorph S10, seeded moments: opposed 2 (some lines and columns)
Crystal: 45 atoms, lattice volume = 1306.306 Å³
Starting moments: Σ|m| = 45 μB on 45 of 45 sites
SCF iter   1: F=-203291.609674 eV  dr2=4.39e1  M=0.000 μB ∫|m|=5.309 μB
SCF iter   2: F=-203308.582189 eV  dr2=1.45e1  M=0.000 μB ∫|m|=3.893 μB
SCF iter   9: F=-203315.086776 eV  dr2=1.29e-4  M=0.000 μB ∫|m|=0.238 μB
SCF iter  17: F=-203315.088245 eV  dr2=4.48e-10  M=0.000 μB ∫|m|=0.000 μB
SCF converged after 17 iterations
Magnetization: 0.0000 μB (235.0000 up, 235.0000 down)
Absolute magnetization: 0.0000 μB (∫|ρ↑−ρ↓|, with the PAW one-centre terms)
E sigma→0 (E₀):  -203315.088245 eV

Our DFT code, spin-polarised r²SCAN, polymorph S12, seeded moments: parallel (some lines and columns)
Crystal: 45 atoms, lattice volume = 1305.215 Å³
Starting moments: Σ|m| = 45 μB on 45 of 45 sites
SCF iter   1: F=-203290.336414 eV  dr2=4.55e1  M=0.500 μB ∫|m|=4.578 μB
SCF iter   2: F=-203308.959798 eV  dr2=1.43e1  M=0.000 μB ∫|m|=3.214 μB
SCF iter   9: F=-203315.036718 eV  dr2=2.20e-4  M=0.000 μB ∫|m|=0.212 μB
SCF iter  17: F=-203315.037728 eV  dr2=5.45e-10  M=0.000 μB ∫|m|=0.000 μB
SCF converged after 17 iterations
Magnetization: 0.0000 μB (235.0000 up, 235.0000 down)
Absolute magnetization: 0.0001 μB (∫|ρ↑−ρ↓|, with the PAW one-centre terms)
E sigma→0 (E₀):  -203315.037728 eV

Our DFT code, spin-polarised r²SCAN, polymorph S12, seeded moments: opposed 1 (some lines and columns)
Crystal: 45 atoms, lattice volume = 1305.215 Å³
Starting moments: Σ|m| = 45 μB on 45 of 45 sites
SCF iter   1: F=-203291.348729 eV  dr2=4.41e1  M=-0.000 μB ∫|m|=5.314 μB
SCF iter   2: F=-203308.516316 eV  dr2=1.45e1  M=0.000 μB ∫|m|=3.937 μB
SCF iter   9: F=-203315.036369 eV  dr2=1.44e-4  M=0.000 μB ∫|m|=0.232 μB
SCF iter  17: F=-203315.037728 eV  dr2=4.49e-10  M=0.000 μB ∫|m|=0.000 μB
SCF converged after 17 iterations
Magnetization: 0.0000 μB (235.0000 up, 235.0000 down)
Absolute magnetization: 0.0001 μB (∫|ρ↑−ρ↓|, with the PAW one-centre terms)
E sigma→0 (E₀):  -203315.037728 eV

Our DFT code, spin-polarised r²SCAN, polymorph S12, seeded moments: opposed 2 (some lines and columns)
Crystal: 45 atoms, lattice volume = 1305.215 Å³
Starting moments: Σ|m| = 45 μB on 45 of 45 sites
SCF iter   1: F=-203291.194983 eV  dr2=4.43e1  M=-0.000 μB ∫|m|=5.354 μB
SCF iter   2: F=-203308.521882 eV  dr2=1.45e1  M=0.000 μB ∫|m|=3.901 μB
SCF iter   9: F=-203315.036238 eV  dr2=1.47e-4  M=0.000 μB ∫|m|=0.241 μB
SCF iter  17: F=-203315.037728 eV  dr2=4.78e-10  M=0.000 μB ∫|m|=0.000 μB
SCF converged after 17 iterations
Magnetization: 0.0000 μB (235.0000 up, 235.0000 down)
Absolute magnetization: 0.0001 μB (∫|ρ↑−ρ↓|, with the PAW one-centre terms)
E sigma→0 (E₀):  -203315.037728 eV

Our DFT code, spin-polarised r²SCAN, polymorph S13, seeded moments: parallel (some lines and columns)
Crystal: 45 atoms, lattice volume = 1315.612 Å³
Starting moments: Σ|m| = 45 μB on 45 of 45 sites
SCF iter   1: F=-203291.707732 eV  dr2=4.39e1  M=0.500 μB ∫|m|=4.575 μB
SCF iter   2: F=-203309.102011 eV  dr2=1.41e1  M=0.000 μB ∫|m|=3.189 μB
SCF iter  10: F=-203315.054367 eV  dr2=8.52e-5  M=0.000 μB ∫|m|=0.133 μB
SCF iter  18: F=-203315.054750 eV  dr2=4.58e-10  M=0.000 μB ∫|m|=0.000 μB
SCF converged after 18 iterations
Magnetization: 0.0000 μB (235.0000 up, 235.0000 down)
Absolute magnetization: 0.0001 μB (∫|ρ↑−ρ↓|, with the PAW one-centre terms)
E sigma→0 (E₀):  -203315.054750 eV

Our DFT code, spin-polarised r²SCAN, polymorph S13, seeded moments: opposed 1 (some lines and columns)
Crystal: 45 atoms, lattice volume = 1315.612 Å³
Starting moments: Σ|m| = 45 μB on 45 of 45 sites
SCF iter   1: F=-203292.564952 eV  dr2=4.26e1  M=-0.000 μB ∫|m|=5.310 μB
SCF iter   2: F=-203308.684310 eV  dr2=1.43e1  M=0.000 μB ∫|m|=3.950 μB
SCF iter   9: F=-203315.053383 eV  dr2=1.32e-4  M=0.000 μB ∫|m|=0.229 μB
SCF iter  17: F=-203315.054750 eV  dr2=6.05e-10  M=0.000 μB ∫|m|=0.000 μB
SCF converged after 17 iterations
Magnetization: 0.0000 μB (235.0000 up, 235.0000 down)
Absolute magnetization: 0.0001 μB (∫|ρ↑−ρ↓|, with the PAW one-centre terms)
E sigma→0 (E₀):  -203315.054750 eV

Our DFT code, spin-polarised r²SCAN, polymorph S13, seeded moments: opposed 2 (some lines and columns)
Crystal: 45 atoms, lattice volume = 1315.612 Å³
Starting moments: Σ|m| = 45 μB on 45 of 45 sites
SCF iter   1: F=-203292.254512 eV  dr2=4.29e1  M=-0.003 μB ∫|m|=5.292 μB
SCF iter   2: F=-203308.753455 eV  dr2=1.42e1  M=0.000 μB ∫|m|=3.872 μB
SCF iter   9: F=-203315.053382 eV  dr2=1.11e-4  M=0.000 μB ∫|m|=0.236 μB
SCF iter  17: F=-203315.054750 eV  dr2=4.79e-10  M=0.000 μB ∫|m|=0.000 μB
SCF converged after 17 iterations
Magnetization: 0.0000 μB (235.0000 up, 235.0000 down)
Absolute magnetization: 0.0001 μB (∫|ρ↑−ρ↓|, with the PAW one-centre terms)
E sigma→0 (E₀):  -203315.054750 eV

Our DFT code, spin-polarised r²SCAN, polymorph S17, seeded moments: parallel (some lines and columns)
Crystal: 45 atoms, lattice volume = 1294.467 Å³
Starting moments: Σ|m| = 45 μB on 45 of 45 sites
SCF iter   1: F=-203291.273177 eV  dr2=4.45e1  M=0.500 μB ∫|m|=4.579 μB
SCF iter   2: F=-203309.071836 eV  dr2=1.43e1  M=0.000 μB ∫|m|=3.184 μB
SCF iter  10: F=-203315.099468 eV  dr2=7.15e-5  M=0.000 μB ∫|m|=0.126 μB
SCF iter  18: F=-203315.099813 eV  dr2=4.25e-10  M=0.000 μB ∫|m|=0.000 μB
SCF converged after 18 iterations
Magnetization: 0.0000 μB (235.0000 up, 235.0000 down)
Absolute magnetization: 0.0001 μB (∫|ρ↑−ρ↓|, with the PAW one-centre terms)
E sigma→0 (E₀):  -203315.099813 eV

Our DFT code, spin-polarised r²SCAN, polymorph S17, seeded moments: opposed 1 (some lines and columns)
Crystal: 45 atoms, lattice volume = 1294.467 Å³
Starting moments: Σ|m| = 45 μB on 45 of 45 sites
SCF iter   1: F=-203292.237458 eV  dr2=4.32e1  M=-0.000 μB ∫|m|=5.274 μB
SCF iter   2: F=-203308.617796 eV  dr2=1.45e1  M=0.000 μB ∫|m|=3.931 μB
SCF iter   9: F=-203315.098428 eV  dr2=1.75e-4  M=0.000 μB ∫|m|=0.232 μB
SCF iter  17: F=-203315.099813 eV  dr2=8.86e-10  M=0.000 μB ∫|m|=0.000 μB
SCF converged after 17 iterations
Magnetization: 0.0000 μB (235.0000 up, 235.0000 down)
Absolute magnetization: 0.0001 μB (∫|ρ↑−ρ↓|, with the PAW one-centre terms)
E sigma→0 (E₀):  -203315.099813 eV

Our DFT code, spin-polarised r²SCAN, polymorph S17, seeded moments: opposed 2 (some lines and columns)
Crystal: 45 atoms, lattice volume = 1294.467 Å³
Starting moments: Σ|m| = 45 μB on 45 of 45 sites
SCF iter   1: F=-203292.326542 eV  dr2=4.31e1  M=0.000 μB ∫|m|=5.241 μB
SCF iter   2: F=-203308.612821 eV  dr2=1.45e1  M=0.000 μB ∫|m|=3.868 μB
SCF iter   9: F=-203315.098392 eV  dr2=1.81e-4  M=0.000 μB ∫|m|=0.229 μB
SCF iter  17: F=-203315.099813 eV  dr2=1.10e-9  M=0.000 μB ∫|m|=0.000 μB
SCF converged after 17 iterations
Magnetization: 0.0000 μB (235.0000 up, 235.0000 down)
Absolute magnetization: 0.0001 μB (∫|ρ↑−ρ↓|, with the PAW one-centre terms)
E sigma→0 (E₀):  -203315.099813 eV

Our DFT code, spin-polarised r²SCAN, polymorph S21 (state S127), seeded moments: parallel (some lines and columns)
Crystal: 45 atoms, lattice volume = 1301.100 Å³
Starting moments: Σ|m| = 45 μB on 45 of 45 sites
SCF iter   1: F=-203290.960157 eV  dr2=4.45e1  M=0.500 μB ∫|m|=4.579 μB
SCF iter   2: F=-203308.958988 eV  dr2=1.40e1  M=0.000 μB ∫|m|=3.204 μB
SCF iter  10: F=-203314.840403 eV  dr2=6.58e-5  M=0.000 μB ∫|m|=0.121 μB
SCF iter  18: F=-203314.840721 eV  dr2=3.74e-10  M=0.000 μB ∫|m|=0.000 μB
SCF converged after 18 iterations
Magnetization: 0.0000 μB (235.0000 up, 235.0000 down)
Absolute magnetization: 0.0001 μB (∫|ρ↑−ρ↓|, with the PAW one-centre terms)
E sigma→0 (E₀):  -203314.840721 eV

Our DFT code, spin-polarised r²SCAN, polymorph S21 (state S127), seeded moments: opposed 1 (some lines and columns)
Crystal: 45 atoms, lattice volume = 1301.100 Å³
Starting moments: Σ|m| = 45 μB on 45 of 45 sites
SCF iter   1: F=-203292.082534 eV  dr2=4.29e1  M=0.000 μB ∫|m|=5.359 μB
SCF iter   2: F=-203308.485013 eV  dr2=1.42e1  M=0.000 μB ∫|m|=3.967 μB
SCF iter   9: F=-203314.839473 eV  dr2=1.31e-4  M=0.000 μB ∫|m|=0.221 μB
SCF iter  17: F=-203314.840721 eV  dr2=6.55e-10  M=0.000 μB ∫|m|=0.000 μB
SCF converged after 17 iterations
Magnetization: 0.0000 μB (235.0000 up, 235.0000 down)
Absolute magnetization: 0.0001 μB (∫|ρ↑−ρ↓|, with the PAW one-centre terms)
E sigma→0 (E₀):  -203314.840721 eV

Our DFT code, spin-polarised r²SCAN, polymorph S21 (state S127), seeded moments: opposed 2 (some lines and columns)
Crystal: 45 atoms, lattice volume = 1301.100 Å³
Starting moments: Σ|m| = 45 μB on 45 of 45 sites
SCF iter   1: F=-203292.028647 eV  dr2=4.30e1  M=-0.000 μB ∫|m|=5.260 μB
SCF iter   2: F=-203308.511501 eV  dr2=1.42e1  M=0.000 μB ∫|m|=3.875 μB
SCF iter   9: F=-203314.839386 eV  dr2=1.19e-4  M=0.000 μB ∫|m|=0.231 μB
SCF iter  17: F=-203314.840721 eV  dr2=6.99e-10  M=0.000 μB ∫|m|=0.000 μB
SCF converged after 17 iterations
Magnetization: 0.0000 μB (235.0000 up, 235.0000 down)
Absolute magnetization: 0.0001 μB (∫|ρ↑−ρ↓|, with the PAW one-centre terms)
E sigma→0 (E₀):  -203314.840721 eV

Our DFT code, spin-polarised r²SCAN, polymorph S69, seeded moments: parallel (some lines and columns)
Crystal: 45 atoms, lattice volume = 1316.139 Å³
Starting moments: Σ|m| = 45 μB on 45 of 45 sites
SCF iter   1: F=-203291.797134 eV  dr2=4.35e1  M=0.488 μB ∫|m|=4.589 μB
SCF iter   2: F=-203307.738181 eV  dr2=1.64e1  M=0.000 μB ∫|m|=3.229 μB
SCF iter  10: F=-203314.948291 eV  dr2=7.49e-5  M=0.000 μB ∫|m|=0.124 μB
SCF iter  18: F=-203314.948624 eV  dr2=4.63e-10  M=0.000 μB ∫|m|=0.000 μB
SCF converged after 18 iterations
Magnetization: 0.0000 μB (235.0000 up, 235.0000 down)
Absolute magnetization: 0.0001 μB (∫|ρ↑−ρ↓|, with the PAW one-centre terms)
E sigma→0 (E₀):  -203314.948624 eV

Our DFT code, spin-polarised r²SCAN, polymorph S69, seeded moments: opposed 1 (some lines and columns)
Crystal: 45 atoms, lattice volume = 1316.139 Å³
Starting moments: Σ|m| = 45 μB on 45 of 45 sites
SCF iter   1: F=-203292.851386 eV  dr2=4.21e1  M=0.000 μB ∫|m|=5.317 μB
SCF iter   2: F=-203308.589110 eV  dr2=1.42e1  M=0.000 μB ∫|m|=3.955 μB
SCF iter   9: F=-203314.947232 eV  dr2=1.50e-4  M=0.000 μB ∫|m|=0.230 μB
SCF iter  17: F=-203314.948624 eV  dr2=9.34e-10  M=0.000 μB ∫|m|=0.000 μB
SCF converged after 17 iterations
Magnetization: 0.0000 μB (235.0000 up, 235.0000 down)
Absolute magnetization: 0.0001 μB (∫|ρ↑−ρ↓|, with the PAW one-centre terms)
E sigma→0 (E₀):  -203314.948624 eV

Our DFT code, spin-polarised r²SCAN, polymorph S69, seeded moments: opposed 2 (some lines and columns)
Crystal: 45 atoms, lattice volume = 1316.139 Å³
Starting moments: Σ|m| = 45 μB on 45 of 45 sites
SCF iter   1: F=-203292.811777 eV  dr2=4.21e1  M=0.000 μB ∫|m|=5.274 μB
SCF iter   2: F=-203308.618778 eV  dr2=1.42e1  M=0.000 μB ∫|m|=3.880 μB
SCF iter   9: F=-203314.947213 eV  dr2=1.44e-4  M=0.000 μB ∫|m|=0.234 μB
SCF iter  17: F=-203314.948624 eV  dr2=9.39e-10  M=0.000 μB ∫|m|=0.000 μB
SCF converged after 17 iterations
Magnetization: 0.0000 μB (235.0000 up, 235.0000 down)
Absolute magnetization: 0.0001 μB (∫|ρ↑−ρ↓|, with the PAW one-centre terms)
E sigma→0 (E₀):  -203314.948624 eV

Our DFT code, spin-polarised r²SCAN, polymorph S7 (state S20), seeded moments: parallel (some lines and columns)
Crystal: 45 atoms, lattice volume = 1303.988 Å³
Starting moments: Σ|m| = 45 μB on 45 of 45 sites
SCF iter   1: F=-203281.120138 eV  dr2=5.54e1  M=1.291 μB ∫|m|=4.972 μB
SCF iter   2: F=-203309.068122 eV  dr2=1.42e1  M=0.000 μB ∫|m|=3.226 μB
SCF iter  10: F=-203315.041345 eV  dr2=1.60e-4  M=0.000 μB ∫|m|=0.142 μB
SCF iter  18: F=-203315.041789 eV  dr2=5.91e-10  M=0.000 μB ∫|m|=0.000 μB
SCF converged after 18 iterations
Magnetization: 0.0000 μB (235.0000 up, 235.0000 down)
Absolute magnetization: 0.0001 μB (∫|ρ↑−ρ↓|, with the PAW one-centre terms)
E sigma→0 (E₀):  -203315.041789 eV

Our DFT code, spin-polarised r²SCAN, polymorph S7 (state S20), seeded moments: opposed 1 (some lines and columns)
Crystal: 45 atoms, lattice volume = 1303.988 Å³
Starting moments: Σ|m| = 45 μB on 45 of 45 sites
SCF iter   1: F=-203288.313732 eV  dr2=4.77e1  M=-0.000 μB ∫|m|=5.461 μB
SCF iter   2: F=-203308.414694 eV  dr2=1.46e1  M=0.000 μB ∫|m|=4.004 μB
SCF iter   9: F=-203315.040400 eV  dr2=2.87e-4  M=0.000 μB ∫|m|=0.228 μB
SCF iter  17: F=-203315.041789 eV  dr2=1.09e-9  M=0.000 μB ∫|m|=0.000 μB
SCF converged after 17 iterations
Magnetization: 0.0000 μB (235.0000 up, 235.0000 down)
Absolute magnetization: 0.0001 μB (∫|ρ↑−ρ↓|, with the PAW one-centre terms)
E sigma→0 (E₀):  -203315.041789 eV

Our DFT code, spin-polarised r²SCAN, polymorph S7 (state S20), seeded moments: opposed 2 (some lines and columns)
Crystal: 45 atoms, lattice volume = 1303.988 Å³
Starting moments: Σ|m| = 45 μB on 45 of 45 sites
SCF iter   1: F=-203288.332095 eV  dr2=4.78e1  M=0.018 μB ∫|m|=5.307 μB
SCF iter   2: F=-203308.453906 eV  dr2=1.46e1  M=0.000 μB ∫|m|=3.849 μB
SCF iter   9: F=-203315.040372 eV  dr2=2.58e-4  M=0.000 μB ∫|m|=0.232 μB
SCF iter  17: F=-203315.041789 eV  dr2=9.20e-10  M=0.000 μB ∫|m|=0.000 μB
SCF converged after 17 iterations
Magnetization: 0.0000 μB (235.0000 up, 235.0000 down)
Absolute magnetization: 0.0001 μB (∫|ρ↑−ρ↓|, with the PAW one-centre terms)
E sigma→0 (E₀):  -203315.041789 eV
